# More states and competing phases in DFT: KRb4Mg9Au4H27

DFT here is VASP in r²SCAN+rVV10.

MgAu3, as DFT relaxed it:
Cmcm; a 5.775, b 19.922, c 9.431, α 90.0, β 90.0, γ 90.0
Mg 8f 0.500 0.624 0.501
Mg 4c 0.500 0.960 0.750
Mg 4c 0.000 0.707 0.750
Au 8e 0.252 0.000 0.000
Au 8f 0.500 0.874 0.998
Au 8g 0.748 0.666 0.250
Au 8g 0.250 0.916 0.250
Au 8d 0.250 0.750 0.500
Au 4c 0.500 0.709 0.750
Au 4c 0.000 0.956 0.750
Mg has 12 neighbours at 2.85–2.90 Å; Au has 12 neighbours at 2.83–2.93 Å.

The relaxation of MgAu3 on the coarser k-mesh, printed by the script:
step    energy/eV  volume/Å³  force/(eV/Å)  pressure/GPa  cycles
   1  -1230.82362    563.046        0.0671         -4.35       9
   2  -1231.10967    547.601        0.0247        -1.097      12
   3  -1231.12685    542.536         0.014         0.154      12
   4  -1231.12707    543.102        0.0201         0.147      12
   5   -1231.0738     547.52        0.1468        -0.988      13
   6  -1231.12579    543.698        0.0121        -0.144      13
   7  -1231.12644    543.348        0.0137        -0.326      14
   8  -1231.10179    537.758        0.0345          1.38      12
   9  -1231.12675    542.293        0.0075          0.19      12
  10  -1231.12697    542.688         0.009          0.46      12
  11  -1230.92412    558.382         0.105        -3.437      14
  12  -1231.12543    544.228        0.0132        -0.256      12
  13  -1231.12665    543.611        0.0074        -0.156      17
  14  -1231.12699    542.484        0.0042         0.038      13

VASP's OSZICAR for MgAu3, on the final 6×4×4 k-mesh:
       N       E                     dE             d eps       ncg     rms          rms(c)
DAV:   1    -0.123143851602E+04   -0.12314E+04   -0.10447E+01 29756   0.199E+01    0.182E+01
DAV:   2    -0.123131276942E+04    0.12575E+00   -0.65056E-01 39080   0.595E+00    0.124E+01
DAV:   3    -0.123131724486E+04   -0.44754E-02   -0.22603E-01 36704   0.221E+00    0.107E+00
DAV:   4    -0.123130348059E+04    0.13764E-01   -0.50679E-02 37128   0.168E+00    0.326E-01
DAV:   5    -0.123130412313E+04   -0.64254E-03   -0.35604E-03 38544   0.385E-01    0.129E-01
DAV:   6    -0.123130421262E+04   -0.89487E-04   -0.16742E-04 31344   0.102E-01    0.547E-02
DAV:   7    -0.123130425598E+04   -0.43362E-04   -0.21620E-05 16192   0.357E-02    0.113E-02
DAV:   8    -0.123130426034E+04   -0.43580E-05   -0.96068E-06 13232   0.305E-02
   1 F= -.12313043E+04 E0= -.12312811E+04  d E =-.463983E-01

H, as DFT relaxed it:
I4/mmm; a 3.259, b 3.259, c 4.377, α 90.0, β 90.0, γ 90.0
H 4e 0.000 0.000 0.915
H–H contacts of 0.74 Å.

The relaxation of H on the coarser k-mesh, printed by the script:
step  energy/eV  volume/Å³  force/(eV/Å)  pressure/GPa  cycles
   1   -6.82099     34.557         0.032         -0.14       6
   2   -6.82119      33.87        0.0397        -0.134       6
   3   -6.82227     30.466        0.0217        -0.165       7
   4   -6.82317     26.447        0.0474        -0.107       7
   5   -6.82291     23.083        0.0153        -0.062       7
   6   -6.82331     23.448         0.062         -0.21       7
   7    -6.8239     23.704        0.0618        -0.221       7
   8   -6.82457     23.998        0.0832        -0.002       7
   9   -6.82453     23.014        0.0887         0.046       7
  10   -6.82455     22.412        0.0557         0.019       7
  11   -6.82479     22.331        0.0731          0.05       7
  12    -6.8253       22.6         0.022        -0.061       7
  13   -6.82558     22.986        0.0353        -0.061       7
  14   -6.82573     23.313        0.0418        -0.207       7
  15   -6.82569     23.245        0.0017        -0.133       7

VASP's OSZICAR for H, on the final 13×13×14 k-mesh:
       N       E                     dE             d eps       ncg     rms          rms(c)
DAV:   1    -0.682544084327E+01   -0.68254E+01   -0.38285E-02 18116   0.843E-01    0.783E-02
DAV:   2    -0.682555806311E+01   -0.11722E-03   -0.34638E-04 23470   0.702E-02    0.542E-02
DAV:   3    -0.682563466318E+01   -0.76600E-04   -0.16137E-04 18764   0.566E-02    0.111E-02
DAV:   4    -0.682563149611E+01    0.31671E-05   -0.13555E-05 18746   0.160E-02    0.622E-03
DAV:   5    -0.682563345421E+01   -0.19581E-05   -0.34416E-06 20342   0.898E-03    0.998E-04
DAV:   6    -0.682563343802E+01    0.16186E-07   -0.69192E-08 20876   0.119E-03
   1 F= -.68256334E+01 E0= -.68256334E+01  d E =-.284587E-10

Mg3Au8, as DFT relaxed it:
C2/m; a 9.277, b 3.983, c 10.562, α 90.0, β 105.8, γ 90.0
Mg 2a 0.000 0.000 0.000
Mg 4i 0.901 0.000 0.358
Au 4i 0.726 0.000 0.089
Au 4i 0.045 0.500 0.819
Au 4i 0.318 0.500 0.726
Au 4i 0.129 0.500 0.455
Mg has 12 neighbours at 2.81–3.06 Å; Au has 12 neighbours at 2.81–2.97 Å.

The relaxation of Mg3Au8 on the coarser k-mesh, printed by the script:
step   energy/eV  volume/Å³  force/(eV/Å)  pressure/GPa  cycles
   1  -411.93899    193.299        0.0969        -3.326       9
   2  -412.01073    187.512        0.0345         0.265      13
   3  -412.01165    187.909        0.0099         0.174      10
   4  -412.01157    188.251        0.0045         -0.19      12
   5  -412.01177    188.062        0.0023        -0.224      12
   6  -412.00574    186.296        0.0181         1.115      11
   7  -412.01171    187.766         0.002         0.096      11

VASP's OSZICAR for Mg3Au8, on the final 9×8×4 k-mesh:
       N       E                     dE             d eps       ncg     rms          rms(c)
DAV:   1    -0.412118914449E+03   -0.41212E+03   -0.39862E+00 39880   0.199E+01    0.105E+01
DAV:   2    -0.412059656871E+03    0.59258E-01   -0.30159E-01 46992   0.856E+00    0.735E+00
DAV:   3    -0.412062090570E+03   -0.24337E-02   -0.87783E-02 50160   0.275E+00    0.115E+00
DAV:   4    -0.412059461521E+03    0.26290E-02   -0.10236E-02 47904   0.143E+00    0.367E-01
DAV:   5    -0.412059525536E+03   -0.64016E-04   -0.15363E-03 53368   0.349E-01    0.874E-02
DAV:   6    -0.412059575723E+03   -0.50186E-04   -0.86307E-05 48560   0.126E-01    0.324E-02
DAV:   7    -0.412059588793E+03   -0.13070E-04   -0.73888E-06 23848   0.545E-02    0.110E-02
DAV:   8    -0.412059590393E+03   -0.16000E-05   -0.42143E-06 19528   0.240E-02
   1 F= -.41205959E+03 E0= -.41205173E+03  d E =-.157257E-01

MgAu2, as DFT relaxed it:
Cmcm; a 3.736, b 12.992, c 4.250, α 90.0, β 90.0, γ 90.0
Mg 4c 0.500 0.905 0.250
Au 4c 0.000 0.743 0.250
Au 4c 0.500 0.572 0.250
Mg has 12 neighbours at 2.82–3.25 Å; Au has 12 neighbours at 2.82–3.21 Å.

The relaxation of MgAu2 on the coarser k-mesh, printed by the script:
step   energy/eV  volume/Å³  force/(eV/Å)  pressure/GPa  cycles
   1  -208.48954    105.863        0.0211        -2.708       8
   2  -208.51668    102.842        0.0101         0.294      13
   3  -208.51726    102.665        0.0147         0.371      10
   4  -208.51974    103.157        0.0093        -0.056      10

VASP's OSZICAR for MgAu2, on the final 9×8×5 k-mesh:
       N       E                     dE             d eps       ncg     rms          rms(c)
DAV:   1    -0.208582563168E+03   -0.20858E+03   -0.18453E+00 17796   0.160E+01    0.639E+00
DAV:   2    -0.208541520841E+03    0.41042E-01   -0.13749E-01 22599   0.565E+00    0.477E+00
DAV:   3    -0.208541755337E+03   -0.23450E-03   -0.32631E-02 21476   0.175E+00    0.335E-01
DAV:   4    -0.208540156862E+03    0.15985E-02   -0.62305E-03 20564   0.131E+00    0.843E-02
DAV:   5    -0.208540229617E+03   -0.72756E-04   -0.35831E-04 20988   0.274E-01    0.316E-02
DAV:   6    -0.208540247691E+03   -0.18073E-04   -0.17731E-05 18236   0.605E-02    0.107E-02
DAV:   7    -0.208540251531E+03   -0.38405E-05   -0.17632E-06  9396   0.266E-02    0.455E-03
DAV:   8    -0.208540252428E+03   -0.89659E-06   -0.10239E-06  8188   0.174E-02
   1 F= -.20854025E+03 E0= -.20853744E+03  d E =-.563377E-02

Mg2Au3, as DFT relaxed it:
I4/mmm; a 3.384, b 3.384, c 15.013, α 90.0, β 90.0, γ 90.0
Mg 4e 0.500 0.500 0.896
Au 2a 0.000 0.000 0.000
Au 4e 0.500 0.500 0.695
Mg has 10 neighbours at 2.75–3.13 Å; Au has 10 neighbours at 2.75–3.01 Å.

The relaxation of Mg2Au3 on the coarser k-mesh, printed by the script:
step   energy/eV  volume/Å³  force/(eV/Å)  pressure/GPa  cycles
   1  -158.89355     88.233        0.0477        -2.444       8
   2  -158.91414     85.817         0.009         0.184      10
   3  -158.91428      85.94        0.0018         -0.02       9

VASP's OSZICAR for Mg2Au3, on the final 10×10×5 k-mesh:
       N       E                     dE             d eps       ncg     rms          rms(c)
DAV:   1    -0.158978778315E+03   -0.15898E+03   -0.13655E+00 10800   0.134E+01    0.497E+00
DAV:   2    -0.158939169701E+03    0.39609E-01   -0.12033E-01 13728   0.594E+00    0.393E+00
DAV:   3    -0.158938969375E+03    0.20033E-03   -0.25286E-02 13512   0.162E+00    0.739E-01
DAV:   4    -0.158938176641E+03    0.79273E-03   -0.38235E-03 13568   0.115E+00    0.646E-02
DAV:   5    -0.158938213826E+03   -0.37185E-04   -0.16320E-04 12544   0.177E-01    0.297E-02
DAV:   6    -0.158938233391E+03   -0.19565E-04   -0.20440E-05 12184   0.697E-02    0.150E-02
DAV:   7    -0.158938235288E+03   -0.18971E-05   -0.97868E-07  5608   0.183E-02    0.360E-03
DAV:   8    -0.158938236090E+03   -0.80269E-06   -0.76971E-07  5144   0.140E-02
   1 F= -.15893824E+03 E0= -.15893512E+03  d E =-.623134E-02

Mg3Au4, as DFT relaxed it:
I4/mmm; a 3.300, b 3.300, c 22.052, α 90.0, β 90.0, γ 90.0
Mg 4e 0.000 0.000 0.646
Mg 2b 0.500 0.500 0.000
Au 4e 0.000 0.000 0.789
Au 4e 0.500 0.500 0.572
Mg has 14 neighbours at 2.75–3.30 Å; Au has 10 or 14 neighbours at 2.75–3.30 Å.

The relaxation of Mg3Au4 on the coarser k-mesh, printed by the script:
step   energy/eV  volume/Å³  force/(eV/Å)  pressure/GPa  cycles
   1  -213.54651    123.477        0.1085        -2.565       9
   2  -213.59842    121.865        0.0589        -1.567       9
   3  -213.60686    119.285        0.0206         0.777      12
   4  -213.60932    120.095        0.0082         0.039      10

VASP's OSZICAR for Mg3Au4, on the final 10×10×3 k-mesh:
       N       E                     dE             d eps       ncg     rms          rms(c)
DAV:   1    -0.213556554734E+03   -0.21356E+03   -0.18278E+00 13488   0.168E+01    0.649E+00
DAV:   2    -0.213532329641E+03    0.24225E-01   -0.11961E-01 17556   0.485E+00    0.452E+00
DAV:   3    -0.213532252911E+03    0.76730E-04   -0.34222E-02 16528   0.182E+00    0.702E-01
DAV:   4    -0.213529943360E+03    0.23096E-02   -0.83624E-03 18202   0.128E+00    0.980E-02
DAV:   5    -0.213530031657E+03   -0.88296E-04   -0.39428E-04 16144   0.288E-01    0.292E-02
DAV:   6    -0.213530042031E+03   -0.10374E-04   -0.20395E-05 13288   0.508E-02    0.597E-03
DAV:   7    -0.213530043874E+03   -0.18435E-05   -0.13765E-06  6712   0.214E-02
   1 F= -.21353004E+03 E0= -.21352460E+03  d E =-.108886E-01

Rb4Mg3H10, as DFT relaxed it:
Cmce; a 5.968, b 13.997, c 13.299, α 90.0, β 90.0, γ 90.0
Rb 8f 0.000 0.460 0.139
Rb 8f 0.000 0.258 0.396
Mg 4a 0.000 0.000 0.000
Mg 8f 0.000 0.125 0.156
H 8f 0.000 0.259 0.145
H 8f 0.000 0.475 0.355
H 8e 0.750 0.115 0.250
H 16g 0.286 0.401 0.962
Rb has 10 or 11 H at 2.82–3.33 Å; Mg has 6 H at 1.88–2.10 Å.

The relaxation of Rb4Mg3H10 on the coarser k-mesh, printed by the script:
step   energy/eV  volume/Å³  force/(eV/Å)  pressure/GPa  cycles
   1  -231.32647    565.019        0.0436        -0.364       9
   2  -231.33795    553.793        0.0433         0.079      11
   3  -231.34501    555.481        0.0097        -0.056      13

VASP's OSZICAR for Rb4Mg3H10, on the final 4×4×2 k-mesh:
       N       E                     dE             d eps       ncg     rms          rms(c)
DAV:   1    -0.231345884860E+03   -0.23135E+03   -0.31434E+00  2824   0.561E+00    0.175E+01
DAV:   2    -0.231351710310E+03   -0.58255E-02   -0.23600E-01  4712   0.120E+00    0.117E+01
DAV:   3    -0.231351826109E+03   -0.11580E-03   -0.41594E-03  3572   0.174E-01    0.802E+00
DAV:   4    -0.231352579783E+03   -0.75367E-03   -0.19422E-02  2996   0.453E-01    0.371E+00
DAV:   5    -0.231352309041E+03    0.27074E-03   -0.15004E-03  3288   0.102E-01    0.831E-01
DAV:   6    -0.231352257902E+03    0.51139E-04   -0.25577E-04  3468   0.366E-02    0.322E-01
DAV:   7    -0.231352257876E+03    0.26016E-07   -0.17905E-05  2096   0.133E-02
   1 F= -.23135226E+03 E0= -.23135226E+03  d E =-.431038E-22

Mg3Au5, as DFT relaxed it:
Cmmm; a 7.446, b 8.362, c 4.405, α 90.0, β 90.0, γ 90.0
Mg 2b 0.500 0.000 0.000
Mg 4j 0.500 0.716 0.500
Au 2a 0.000 0.000 0.000
Au 4e 0.250 0.250 0.000
Au 4h 0.291 0.000 0.500
Mg has 12 neighbours at 2.70–3.24 Å; Au has 12 or 13 neighbours at 2.70–3.12 Å.

The relaxation of Mg3Au5 on the coarser k-mesh, printed by the script:
step   energy/eV  volume/Å³  force/(eV/Å)  pressure/GPa  cycles
   1  -263.11087    140.646        0.0869        -2.729       8
   2   -263.1476    138.028        0.0511        -0.689      12
   3  -263.15137    136.546        0.0277         0.437       9
   4   -263.1531    137.117        0.0024         0.016      10

VASP's OSZICAR for Mg3Au5, on the final 8×6×6 k-mesh:
       N       E                     dE             d eps       ncg     rms          rms(c)
DAV:   1    -0.263147170892E+03   -0.26315E+03   -0.23625E+00 11800   0.182E+01    0.742E+00
DAV:   2    -0.263115865472E+03    0.31305E-01   -0.16249E-01 15584   0.557E+00    0.530E+00
DAV:   3    -0.263114919530E+03    0.94594E-03   -0.36682E-02 13216   0.173E+00    0.268E-01
DAV:   4    -0.263113092261E+03    0.18273E-02   -0.79224E-03 14952   0.120E+00    0.835E-02
DAV:   5    -0.263113172200E+03   -0.79938E-04   -0.38709E-04 14080   0.246E-01    0.402E-02
DAV:   6    -0.263113194989E+03   -0.22789E-04   -0.24267E-05 12040   0.635E-02    0.112E-02
DAV:   7    -0.263113200564E+03   -0.55746E-05   -0.23837E-06  6136   0.211E-02    0.302E-03
DAV:   8    -0.263113201012E+03   -0.44814E-06   -0.12174E-06  5768   0.184E-02
   1 F= -.26311320E+03 E0= -.26310792E+03  d E =-.105547E-01

Further known sources of error: the mesh of k-points or wave vectors.
